# The search for the structures of Yb8Sm4Eu15 (part 3 of 6)

Yb8Sm4Eu15 is treated as an alloy, with no charges. A search relaxed 39269 starts, in cells of up to 54 atoms, and found 5059 distinct states, numbered from the lowest. These energies come from a learned interatomic potential, not from DFT, and are for static structures at zero pressure. They are in meV per atom above the lowest state. A structure is given by its space group, its conventional cell in Å and degrees, and one atom of each site, with its Wyckoff position and fractional coordinates. Wave vectors and meshes refer to the primitive cell that was calculated, which isn't always the one printed. An atom's neighbours are those within 1.2 times the distance of its nearest, with each distance scaled by the two atoms' covalent radii, and any within the sum of those radii.

## The low-lying structures

S55, with 54 atoms in the cell that was calculated:
P1; a 3.852, b 6.668, c 84.694, α 90.8, β 91.3, γ 90.0
Yb 0.462 0.226 0.933
Yb 0.425 0.213 0.860
Yb 0.668 0.963 0.332
Yb 0.907 0.372 0.823
Yb 0.685 0.638 0.369
Yb 0.943 0.384 0.896
Yb 0.981 0.396 0.970
Yb 0.757 0.659 0.520
Yb 0.369 0.526 0.747
Yb 0.830 0.681 0.672
Yb 0.962 0.721 0.933
Yb 0.081 0.098 0.160
Yb 0.293 0.170 0.596
Yb 0.521 0.910 0.045
Yb 0.925 0.708 0.860
Yb 0.220 0.148 0.445
Sm 0.134 0.450 0.263
Sm 0.100 0.437 0.196
Sm 0.616 0.611 0.229
Sm 0.651 0.624 0.296
Sm 0.634 0.951 0.263
Sm 0.599 0.939 0.195
Sm 0.116 0.111 0.229
Sm 0.151 0.122 0.296
Eu 0.581 0.598 0.160
Eu 0.793 0.669 0.596
Eu 0.349 0.852 0.709
Eu 0.021 0.410 0.045
Eu 0.312 0.509 0.634
Eu 0.541 0.585 0.083
Eu 0.202 0.476 0.406
Eu 0.888 0.698 0.785
Eu 0.720 0.647 0.445
Eu 0.275 0.499 0.558
Eu 0.500 0.236 0.007
Eu 0.738 0.987 0.482
Eu 0.849 0.355 0.710
Eu 0.407 0.871 0.823
Eu 0.185 0.135 0.369
Eu 0.443 0.884 0.896
Eu 0.811 0.009 0.633
Eu 0.481 0.896 0.970
Eu 0.041 0.083 0.083
Eu 0.257 0.158 0.520
Eu 0.561 0.926 0.122
Eu 0.703 0.976 0.407
Eu 0.869 0.026 0.747
Eu 0.388 0.200 0.786
Eu 0.775 0.999 0.558
Eu 0.330 0.182 0.672
Eu 0.000 0.737 0.008
Eu 0.239 0.487 0.483
Eu 0.061 0.424 0.122
Eu 0.168 0.465 0.332
Yb has 12 neighbours at 3.72–3.92 Å; Sm has 12 neighbours at 3.60–3.86 Å; Eu has 12 neighbours at 3.76–3.96 Å.
Volume 40.27 Å³/atom. Energy +0.5 meV/atom.

S56, with 54 atoms in the cell that was calculated:
P1; a 3.853, b 6.668, c 84.687, α 90.8, β 91.3, γ 90.0
Yb 0.413 0.405 0.841
Yb 0.758 0.515 0.519
Yb 0.082 0.623 0.177
Yb 0.312 0.370 0.632
Yb 0.046 0.610 0.103
Yb 0.012 0.599 0.028
Yb 0.240 0.344 0.482
Yb 0.932 0.576 0.877
Yb 0.829 0.541 0.669
Yb 0.618 0.469 0.253
Yb 0.158 0.314 0.329
Yb 0.029 0.273 0.066
Yb 0.913 0.902 0.840
Yb 0.473 0.088 0.953
Yb 0.063 0.285 0.140
Yb 0.776 0.855 0.556
Sm 0.862 0.553 0.738
Sm 0.896 0.564 0.805
Sm 0.379 0.392 0.772
Sm 0.346 0.383 0.704
Sm 0.362 0.053 0.738
Sm 0.395 0.064 0.805
Sm 0.879 0.892 0.772
Sm 0.846 0.880 0.705
Eu 0.529 0.770 0.066
Eu 0.200 0.329 0.405
Eu 0.637 0.143 0.291
Eu 0.973 0.588 0.953
Eu 0.678 0.487 0.367
Eu 0.452 0.416 0.915
Eu 0.563 0.782 0.140
Eu 0.794 0.528 0.594
Eu 0.099 0.297 0.216
Eu 0.276 0.358 0.556
Eu 0.721 0.502 0.444
Eu 0.493 0.761 0.991
Eu 0.258 0.015 0.519
Eu 0.137 0.640 0.291
Eu 0.582 0.125 0.177
Eu 0.811 0.869 0.632
Eu 0.545 0.113 0.103
Eu 0.178 0.988 0.367
Eu 0.512 0.101 0.029
Eu 0.952 0.916 0.915
Eu 0.740 0.843 0.482
Eu 0.432 0.076 0.877
Eu 0.293 0.029 0.594
Eu 0.329 0.042 0.669
Eu 0.118 0.969 0.253
Eu 0.599 0.795 0.215
Eu 0.221 0.004 0.444
Eu 0.657 0.814 0.329
Eu 0.993 0.260 0.990
Eu 0.700 0.829 0.405
Yb has 12 neighbours at 3.70–3.93 Å; Sm has 12 neighbours at 3.60–3.87 Å; Eu has 12 neighbours at 3.74–3.96 Å.
Volume 40.27 Å³/atom. Energy +0.5 meV/atom.

S57, with 54 atoms in the cell that was calculated:
P1; a 3.853, b 6.667, c 84.692, α 90.8, β 91.3, γ 90.0
Yb 0.580 0.595 0.161
Yb 0.179 0.131 0.369
Yb 0.662 0.961 0.332
Yb 0.234 0.487 0.482
Yb 0.908 0.373 0.821
Yb 0.679 0.635 0.369
Yb 0.986 0.398 0.973
Yb 0.752 0.658 0.518
Yb 0.061 0.424 0.124
Yb 0.368 0.527 0.746
Yb 0.829 0.682 0.670
Yb 0.080 0.098 0.161
Yb 0.290 0.171 0.594
Yb 0.525 0.910 0.049
Yb 0.928 0.712 0.859
Yb 0.215 0.148 0.444
Sm 0.130 0.448 0.263
Sm 0.097 0.436 0.196
Sm 0.614 0.609 0.229
Sm 0.646 0.622 0.296
Sm 0.630 0.948 0.263
Sm 0.598 0.936 0.196
Sm 0.114 0.108 0.229
Sm 0.146 0.119 0.297
Eu 0.467 0.226 0.935
Eu 0.790 0.670 0.594
Eu 0.348 0.853 0.708
Eu 0.024 0.410 0.049
Eu 0.310 0.511 0.632
Eu 0.543 0.583 0.087
Eu 0.427 0.214 0.859
Eu 0.196 0.472 0.406
Eu 0.888 0.697 0.783
Eu 0.715 0.645 0.444
Eu 0.270 0.499 0.556
Eu 0.505 0.239 0.010
Eu 0.733 0.987 0.481
Eu 0.848 0.356 0.708
Eu 0.408 0.870 0.821
Eu 0.448 0.885 0.896
Eu 0.810 0.011 0.632
Eu 0.486 0.898 0.973
Eu 0.042 0.083 0.086
Eu 0.252 0.159 0.519
Eu 0.561 0.924 0.124
Eu 0.696 0.974 0.406
Eu 0.868 0.027 0.746
Eu 0.389 0.200 0.784
Eu 0.770 0.999 0.557
Eu 0.329 0.183 0.670
Eu 0.005 0.739 0.011
Eu 0.948 0.386 0.897
Eu 0.163 0.461 0.332
Eu 0.966 0.725 0.935
Yb has 12 neighbours at 3.70–3.93 Å; Sm has 12 neighbours at 3.60–3.87 Å; Eu has 12 neighbours at 3.75–3.97 Å.
Volume 40.27 Å³/atom. Energy +0.5 meV/atom.

S58, with 54 atoms in the cell that was calculated:
P1; a 3.849, b 6.670, c 84.666, α 90.7, β 91.3, γ 90.0
Yb 0.334 0.040 0.669
Yb 0.757 0.515 0.518
Yb 0.085 0.602 0.178
Yb 0.315 0.366 0.631
Yb 0.049 0.589 0.104
Yb 0.013 0.578 0.029
Yb 0.238 0.343 0.481
Yb 0.938 0.560 0.878
Yb 0.624 0.455 0.254
Yb 0.162 0.309 0.330
Yb 0.531 0.419 0.066
Yb 0.919 0.890 0.840
Yb 0.700 0.828 0.405
Yb 0.475 0.066 0.953
Yb 0.567 0.431 0.141
Yb 0.776 0.854 0.556
Sm 0.868 0.548 0.738
Sm 0.901 0.555 0.805
Sm 0.385 0.384 0.771
Sm 0.352 0.376 0.704
Sm 0.368 0.048 0.738
Sm 0.401 0.053 0.805
Sm 0.885 0.885 0.771
Sm 0.851 0.878 0.704
Eu 0.031 0.916 0.066
Eu 0.419 0.392 0.841
Eu 0.200 0.329 0.405
Eu 0.643 0.133 0.292
Eu 0.975 0.566 0.953
Eu 0.681 0.486 0.367
Eu 0.457 0.395 0.915
Eu 0.067 0.927 0.141
Eu 0.796 0.528 0.594
Eu 0.104 0.280 0.216
Eu 0.276 0.357 0.555
Eu 0.719 0.502 0.443
Eu 0.495 0.739 0.992
Eu 0.257 0.015 0.518
Eu 0.143 0.630 0.291
Eu 0.585 0.105 0.178
Eu 0.815 0.869 0.631
Eu 0.549 0.093 0.104
Eu 0.182 0.986 0.368
Eu 0.513 0.080 0.029
Eu 0.956 0.896 0.916
Eu 0.738 0.842 0.481
Eu 0.437 0.058 0.878
Eu 0.296 0.028 0.593
Eu 0.124 0.954 0.254
Eu 0.604 0.776 0.216
Eu 0.219 0.003 0.443
Eu 0.662 0.809 0.330
Eu 0.994 0.239 0.991
Eu 0.834 0.538 0.668
Yb has 12 neighbours at 3.72–3.93 Å; Sm has 12 neighbours at 3.60–3.86 Å; Eu has 12 neighbours at 3.75–3.93 Å.
Volume 40.23 Å³/atom. Energy +0.5 meV/atom.

S59, with 54 atoms in the cell that was calculated:
P1; a 3.853, b 6.666, c 84.683, α 89.2, β 88.7, γ 90.0
Yb 0.205 0.474 0.593
Yb 0.280 0.498 0.444
Yb 0.667 0.959 0.668
Yb 0.243 0.485 0.518
Yb 0.915 0.367 0.178
Yb 0.687 0.633 0.630
Yb 0.953 0.382 0.104
Yb 0.762 0.656 0.481
Yb 0.065 0.420 0.877
Yb 0.375 0.523 0.254
Yb 0.836 0.681 0.330
Yb 0.973 0.721 0.067
Yb 0.084 0.096 0.839
Yb 0.529 0.906 0.952
Yb 0.935 0.706 0.141
Yb 0.223 0.148 0.556
Sm 0.135 0.448 0.737
Sm 0.103 0.435 0.804
Sm 0.619 0.609 0.770
Sm 0.650 0.621 0.703
Sm 0.634 0.948 0.737
Sm 0.602 0.937 0.804
Sm 0.118 0.108 0.770
Sm 0.150 0.119 0.703
Eu 0.473 0.222 0.067
Eu 0.584 0.594 0.840
Eu 0.798 0.669 0.406
Eu 0.355 0.851 0.292
Eu 0.029 0.406 0.952
Eu 0.318 0.510 0.368
Eu 0.547 0.579 0.914
Eu 0.435 0.209 0.141
Eu 0.896 0.693 0.216
Eu 0.723 0.643 0.556
Eu 0.511 0.233 0.990
Eu 0.743 0.985 0.519
Eu 0.855 0.354 0.292
Eu 0.415 0.865 0.178
Eu 0.187 0.132 0.631
Eu 0.453 0.879 0.104
Eu 0.818 0.009 0.368
Eu 0.492 0.893 0.029
Eu 0.047 0.078 0.915
Eu 0.262 0.158 0.481
Eu 0.565 0.922 0.877
Eu 0.706 0.974 0.593
Eu 0.875 0.023 0.254
Eu 0.396 0.196 0.216
Eu 0.780 0.996 0.444
Eu 0.336 0.182 0.330
Eu 0.011 0.734 0.990
Eu 0.992 0.394 0.029
Eu 0.168 0.462 0.667
Eu 0.298 0.171 0.406
Yb has 12 neighbours at 3.72–3.93 Å; Sm has 12 neighbours at 3.60–3.86 Å; Eu has 12 neighbours at 3.76–3.96 Å.
Volume 40.27 Å³/atom. Energy +0.5 meV/atom.

S60, with 54 atoms in the cell that was calculated:
P1; a 3.851, b 6.668, c 84.676, α 89.2, β 88.7, γ 90.0
Yb 0.654 0.887 0.695
Yb 0.441 0.487 0.109
Yb 0.115 0.377 0.769
Yb 0.886 0.633 0.224
Yb 0.155 0.391 0.695
Yb 0.193 0.402 0.621
Yb 0.960 0.659 0.072
Yb 0.370 0.464 0.261
Yb 0.577 0.532 0.845
Yb 0.039 0.687 0.921
Yb 0.173 0.728 0.659
Yb 0.289 0.101 0.433
Yb 0.500 0.174 0.996
Yb 0.732 0.915 0.546
Yb 0.135 0.716 0.732
Yb 0.770 0.930 0.470
Sm 0.338 0.453 0.330
Sm 0.306 0.439 0.397
Sm 0.822 0.614 0.364
Sm 0.854 0.623 0.296
Sm 0.838 0.952 0.330
Sm 0.806 0.943 0.397
Sm 0.322 0.113 0.364
Sm 0.353 0.126 0.297
Eu 0.674 0.229 0.658
Eu 0.789 0.602 0.433
Eu 0.000 0.673 0.996
Eu 0.557 0.858 0.883
Eu 0.231 0.414 0.546
Eu 0.519 0.514 0.958
Eu 0.751 0.591 0.508
Eu 0.635 0.217 0.732
Eu 0.270 0.428 0.470
Eu 0.403 0.475 0.186
Eu 0.096 0.703 0.807
Eu 0.922 0.646 0.147
Eu 0.480 0.500 0.035
Eu 0.712 0.241 0.584
Eu 0.940 0.986 0.110
Eu 0.058 0.361 0.882
Eu 0.616 0.875 0.769
Eu 0.387 0.135 0.224
Eu 0.019 0.014 0.959
Eu 0.692 0.900 0.621
Eu 0.251 0.088 0.508
Eu 0.460 0.160 0.072
Eu 0.870 0.963 0.261
Eu 0.076 0.032 0.845
Eu 0.596 0.205 0.807
Eu 0.421 0.148 0.147
Eu 0.980 0.000 0.034
Eu 0.538 0.187 0.921
Eu 0.212 0.742 0.583
Eu 0.903 0.973 0.186
Yb has 12 neighbours at 3.74–3.93 Å; Sm has 12 neighbours at 3.60–3.87 Å; Eu has 12 neighbours at 3.74–3.96 Å.
Volume 40.26 Å³/atom. Energy +0.5 meV/atom.

S61, with 54 atoms in the cell that was calculated:
P1; a 3.852, b 6.666, c 84.688, α 90.8, β 91.3, γ 90.0
Yb 0.744 0.845 0.480
Yb 0.298 0.030 0.593
Yb 0.762 0.519 0.517
Yb 0.083 0.629 0.178
Yb 0.315 0.369 0.630
Yb 0.046 0.613 0.103
Yb 0.010 0.602 0.029
Yb 0.244 0.347 0.481
Yb 0.834 0.539 0.667
Yb 0.623 0.476 0.254
Yb 0.165 0.322 0.329
Yb 0.028 0.276 0.066
Yb 0.917 0.902 0.839
Yb 0.704 0.834 0.405
Yb 0.472 0.089 0.954
Yb 0.065 0.290 0.141
Sm 0.868 0.550 0.736
Sm 0.900 0.563 0.804
Sm 0.384 0.390 0.770
Sm 0.352 0.380 0.703
Sm 0.368 0.051 0.736
Sm 0.400 0.061 0.804
Sm 0.884 0.890 0.770
Sm 0.852 0.877 0.703
Eu 0.528 0.773 0.066
Eu 0.417 0.402 0.839
Eu 0.204 0.335 0.405
Eu 0.645 0.151 0.292
Eu 0.973 0.589 0.954
Eu 0.684 0.494 0.367
Eu 0.454 0.415 0.916
Eu 0.565 0.787 0.141
Eu 0.798 0.528 0.593
Eu 0.103 0.304 0.216
Eu 0.280 0.359 0.555
Eu 0.725 0.507 0.443
Eu 0.491 0.762 0.992
Eu 0.262 0.019 0.517
Eu 0.144 0.648 0.291
Eu 0.583 0.131 0.178
Eu 0.815 0.869 0.630
Eu 0.546 0.116 0.103
Eu 0.184 0.994 0.368
Eu 0.510 0.104 0.029
Eu 0.954 0.916 0.916
Eu 0.435 0.074 0.877
Eu 0.334 0.039 0.667
Eu 0.123 0.976 0.254
Eu 0.602 0.801 0.215
Eu 0.225 0.006 0.443
Eu 0.665 0.821 0.329
Eu 0.991 0.261 0.991
Eu 0.935 0.576 0.877
Eu 0.780 0.859 0.555
Yb has 12 neighbours at 3.73–3.93 Å; Sm has 12 neighbours at 3.60–3.87 Å; Eu has 12 neighbours at 3.74–3.96 Å.
Volume 40.26 Å³/atom. Energy +0.5 meV/atom.

S62, with 54 atoms in the cell that was calculated:
P1; a 3.853, b 6.665, c 84.699, α 90.8, β 91.3, γ 90.0
Yb 0.583 0.596 0.160
Yb 0.792 0.670 0.595
Yb 0.667 0.959 0.331
Yb 0.236 0.485 0.482
Yb 0.911 0.370 0.822
Yb 0.684 0.633 0.369
Yb 0.984 0.398 0.972
Yb 0.064 0.425 0.124
Yb 0.373 0.525 0.746
Yb 0.830 0.681 0.670
Yb 0.964 0.723 0.935
Yb 0.083 0.098 0.160
Yb 0.293 0.171 0.595
Yb 0.525 0.912 0.048
Yb 0.928 0.709 0.859
Yb 0.219 0.146 0.444
Sm 0.134 0.448 0.262
Sm 0.101 0.437 0.195
Sm 0.618 0.609 0.229
Sm 0.651 0.621 0.296
Sm 0.634 0.949 0.262
Sm 0.601 0.936 0.195
Sm 0.118 0.109 0.229
Sm 0.151 0.119 0.296
Eu 0.464 0.225 0.935
Eu 0.351 0.851 0.708
Eu 0.025 0.412 0.048
Eu 0.311 0.510 0.633
Eu 0.545 0.584 0.086
Eu 0.428 0.211 0.859
Eu 0.201 0.473 0.406
Eu 0.893 0.695 0.784
Eu 0.719 0.644 0.444
Eu 0.274 0.499 0.558
Eu 0.504 0.239 0.010
Eu 0.736 0.987 0.481
Eu 0.851 0.354 0.708
Eu 0.411 0.867 0.822
Eu 0.184 0.130 0.369
Eu 0.447 0.881 0.897
Eu 0.811 0.009 0.632
Eu 0.484 0.896 0.972
Eu 0.045 0.084 0.086
Eu 0.256 0.159 0.520
Eu 0.564 0.926 0.124
Eu 0.701 0.973 0.407
Eu 0.873 0.025 0.746
Eu 0.393 0.198 0.784
Eu 0.774 0.999 0.558
Eu 0.331 0.181 0.670
Eu 0.004 0.739 0.010
Eu 0.947 0.383 0.897
Eu 0.756 0.658 0.519
Eu 0.167 0.461 0.332
Yb has 12 neighbours at 3.70–3.93 Å; Sm has 12 neighbours at 3.60–3.86 Å; Eu has 12 neighbours at 3.76–3.96 Å.
Volume 40.27 Å³/atom. Energy +0.5 meV/atom.

S63, with 54 atoms in the cell that was calculated:
P1; a 3.852, b 6.667, c 84.685, α 90.8, β 91.3, γ 90.0
Yb 0.422 0.402 0.841
Yb 0.563 0.787 0.139
Yb 0.803 0.528 0.594
Yb 0.494 0.758 0.990
Yb 0.440 0.075 0.877
Yb 0.337 0.040 0.669
Yb 0.319 0.368 0.631
Yb 0.011 0.599 0.026
Yb 0.246 0.342 0.481
Yb 0.940 0.573 0.877
Yb 0.621 0.474 0.254
Yb 0.162 0.318 0.330
Yb 0.028 0.273 0.064
Yb 0.705 0.830 0.405
Yb 0.477 0.085 0.952
Yb 0.784 0.854 0.557
Sm 0.870 0.551 0.738
Sm 0.904 0.560 0.805
Sm 0.387 0.390 0.771
Sm 0.354 0.378 0.704
Sm 0.370 0.050 0.738
Sm 0.404 0.063 0.805
Sm 0.887 0.889 0.771
Sm 0.853 0.880 0.704
Eu 0.528 0.770 0.064
Eu 0.205 0.331 0.405
Eu 0.641 0.148 0.292
Eu 0.977 0.588 0.953
Eu 0.683 0.490 0.367
Eu 0.458 0.413 0.915
Eu 0.101 0.303 0.216
Eu 0.284 0.357 0.557
Eu 0.726 0.503 0.443
Eu 0.266 0.016 0.519
Eu 0.141 0.645 0.291
Eu 0.582 0.128 0.177
Eu 0.820 0.869 0.631
Eu 0.545 0.113 0.101
Eu 0.183 0.990 0.368
Eu 0.511 0.100 0.027
Eu 0.958 0.913 0.915
Eu 0.746 0.844 0.481
Eu 0.302 0.027 0.594
Eu 0.121 0.975 0.254
Eu 0.601 0.801 0.216
Eu 0.225 0.003 0.443
Eu 0.663 0.818 0.329
Eu 0.994 0.257 0.989
Eu 0.765 0.515 0.519
Eu 0.082 0.629 0.177
Eu 0.045 0.613 0.102
Eu 0.837 0.537 0.668
Eu 0.921 0.902 0.841
Eu 0.064 0.286 0.139
Yb has 12 neighbours at 3.72–3.92 Å; Sm has 12 neighbours at 3.60–3.87 Å; Eu has 12 neighbours at 3.75–3.96 Å.
Volume 40.27 Å³/atom. Energy +0.5 meV/atom.

S64, with 54 atoms in the cell that was calculated:
P1; a 3.852, b 6.669, c 84.699, α 90.8, β 91.3, γ 90.0
Yb 0.584 0.597 0.160
Yb 0.184 0.132 0.368
Yb 0.565 0.924 0.124
Yb 0.667 0.961 0.332
Yb 0.910 0.374 0.822
Yb 0.684 0.635 0.368
Yb 0.989 0.399 0.974
Yb 0.754 0.656 0.519
Yb 0.065 0.424 0.124
Yb 0.372 0.527 0.746
Yb 0.833 0.681 0.671
Yb 0.084 0.097 0.160
Yb 0.294 0.168 0.595
Yb 0.527 0.912 0.049
Yb 0.930 0.712 0.859
Yb 0.218 0.145 0.443
Sm 0.135 0.448 0.262
Sm 0.101 0.437 0.195
Sm 0.618 0.609 0.229
Sm 0.651 0.622 0.296
Sm 0.634 0.949 0.262
Sm 0.602 0.937 0.195
Sm 0.118 0.109 0.229
Sm 0.150 0.120 0.296
Eu 0.468 0.227 0.936
Eu 0.794 0.667 0.595
Eu 0.353 0.852 0.708
Eu 0.026 0.411 0.049
Eu 0.314 0.508 0.633
Eu 0.546 0.585 0.087
Eu 0.430 0.214 0.859
Eu 0.201 0.472 0.405
Eu 0.892 0.699 0.784
Eu 0.718 0.644 0.443
Eu 0.274 0.495 0.557
Eu 0.507 0.239 0.011
Eu 0.735 0.984 0.481
Eu 0.853 0.355 0.709
Eu 0.410 0.872 0.822
Eu 0.447 0.886 0.897
Eu 0.814 0.008 0.633
Eu 0.488 0.899 0.974
Eu 0.046 0.083 0.087
Eu 0.254 0.155 0.519
Eu 0.701 0.974 0.406
Eu 0.873 0.028 0.746
Eu 0.393 0.202 0.785
Eu 0.774 0.995 0.557
Eu 0.334 0.181 0.671
Eu 0.007 0.739 0.012
Eu 0.235 0.484 0.481
Eu 0.948 0.386 0.897
Eu 0.167 0.461 0.332
Eu 0.967 0.726 0.935
Yb has 12 neighbours at 3.70–3.93 Å; Sm has 12 neighbours at 3.60–3.87 Å; Eu has 12 neighbours at 3.74–3.97 Å.
Volume 40.28 Å³/atom. Energy +0.5 meV/atom.

S65, with 54 atoms in the cell that was calculated:
P1; a 3.852, b 6.666, c 84.679, α 90.8, β 91.3, γ 90.0
Yb 0.691 0.979 0.380
Yb 0.925 0.724 0.852
Yb 0.944 0.064 0.889
Yb 0.888 0.709 0.777
Yb 0.191 0.482 0.380
Yb 0.462 0.236 0.926
Yb 0.369 0.538 0.740
Yb 0.073 0.111 0.153
Yb 0.534 0.265 0.077
Yb 0.173 0.809 0.343
Yb 0.283 0.176 0.568
Yb 0.998 0.751 0.002
Yb 0.728 0.993 0.455
Yb 0.633 0.296 0.268
Yb 0.765 0.006 0.531
Yb 0.907 0.048 0.815
Sm 0.334 0.527 0.671
Sm 0.301 0.514 0.604
Sm 0.818 0.688 0.637
Sm 0.851 0.696 0.705
Sm 0.834 0.026 0.671
Sm 0.801 0.017 0.603
Sm 0.318 0.188 0.637
Sm 0.351 0.199 0.704
Eu 0.673 0.309 0.343
Eu 0.783 0.677 0.568
Eu 0.498 0.250 0.002
Eu 0.053 0.437 0.115
Eu 0.228 0.493 0.455
Eu 0.015 0.092 0.040
Eu 0.746 0.667 0.493
Eu 0.134 0.796 0.268
Eu 0.264 0.504 0.531
Eu 0.407 0.552 0.815
Eu 0.592 0.283 0.191
Eu 0.425 0.220 0.852
Eu 0.980 0.078 0.964
Eu 0.710 0.320 0.417
Eu 0.444 0.564 0.889
Eu 0.554 0.940 0.116
Eu 0.114 0.455 0.230
Eu 0.388 0.209 0.778
Eu 0.153 0.469 0.305
Eu 0.515 0.592 0.039
Eu 0.246 0.164 0.493
Eu 0.962 0.737 0.926
Eu 0.869 0.037 0.740
Eu 0.573 0.610 0.153
Eu 0.092 0.784 0.191
Eu 0.480 0.577 0.964
Eu 0.034 0.766 0.078
Eu 0.210 0.821 0.417
Eu 0.613 0.957 0.230
Eu 0.654 0.969 0.306
Yb has 12 neighbours at 3.74–3.93 Å; Sm has 12 neighbours at 3.60–3.87 Å; Eu has 12 neighbours at 3.74–3.96 Å.
Volume 40.25 Å³/atom. Energy +0.5 meV/atom.

S66, with 54 atoms in the cell that was calculated:
P1; a 3.854, b 6.665, c 84.688, α 90.8, β 91.3, γ 90.0
Yb 0.818 0.865 0.631
Yb 0.760 0.514 0.519
Yb 0.086 0.630 0.178
Yb 0.318 0.367 0.631
Yb 0.050 0.616 0.103
Yb 0.012 0.601 0.029
Yb 0.936 0.574 0.877
Yb 0.836 0.538 0.668
Yb 0.625 0.476 0.253
Yb 0.164 0.319 0.329
Yb 0.031 0.277 0.066
Yb 0.918 0.899 0.840
Yb 0.702 0.830 0.405
Yb 0.474 0.086 0.953
Yb 0.068 0.291 0.140
Yb 0.780 0.853 0.556
Sm 0.871 0.549 0.737
Sm 0.902 0.561 0.804
Sm 0.386 0.389 0.771
Sm 0.354 0.379 0.703
Sm 0.371 0.050 0.737
Sm 0.402 0.059 0.804
Sm 0.886 0.889 0.771
Sm 0.854 0.876 0.704
Eu 0.531 0.774 0.066
Eu 0.418 0.402 0.840
Eu 0.202 0.331 0.405
Eu 0.645 0.150 0.291
Eu 0.974 0.586 0.953
Eu 0.683 0.491 0.367
Eu 0.455 0.413 0.915
Eu 0.568 0.788 0.140
Eu 0.799 0.526 0.594
Eu 0.105 0.305 0.216
Eu 0.279 0.355 0.556
Eu 0.720 0.503 0.443
Eu 0.493 0.760 0.991
Eu 0.260 0.012 0.519
Eu 0.144 0.647 0.291
Eu 0.586 0.132 0.178
Eu 0.549 0.118 0.103
Eu 0.183 0.991 0.367
Eu 0.512 0.103 0.029
Eu 0.955 0.914 0.915
Eu 0.740 0.841 0.481
Eu 0.436 0.071 0.877
Eu 0.299 0.025 0.594
Eu 0.336 0.038 0.668
Eu 0.125 0.976 0.253
Eu 0.604 0.802 0.215
Eu 0.220 0.002 0.442
Eu 0.664 0.819 0.329
Eu 0.993 0.259 0.991
Eu 0.240 0.342 0.481
Yb has 12 neighbours at 3.73–3.92 Å; Sm has 12 neighbours at 3.60–3.86 Å; Eu has 12 neighbours at 3.74–3.96 Å.
Volume 40.27 Å³/atom. Energy +0.6 meV/atom.

S67, with 54 atoms in the cell that was calculated:
P1; a 3.854, b 6.667, c 84.684, α 89.2, β 88.7, γ 90.0
Yb 0.507 0.234 0.990
Yb 0.854 0.357 0.292
Yb 0.488 0.895 0.027
Yb 0.702 0.973 0.593
Yb 0.668 0.960 0.668
Yb 0.391 0.198 0.217
Yb 0.238 0.487 0.518
Yb 0.684 0.634 0.630
Yb 0.756 0.659 0.482
Yb 0.067 0.422 0.877
Yb 0.373 0.526 0.255
Yb 0.084 0.097 0.840
Yb 0.296 0.173 0.406
Yb 0.527 0.909 0.953
Yb 0.930 0.708 0.142
Yb 0.219 0.145 0.556
Sm 0.134 0.448 0.737
Sm 0.101 0.436 0.804
Sm 0.618 0.609 0.770
Sm 0.650 0.622 0.703
Sm 0.634 0.949 0.737
Sm 0.601 0.938 0.804
Sm 0.118 0.108 0.770
Sm 0.151 0.120 0.703
Eu 0.468 0.220 0.065
Eu 0.584 0.595 0.840
Eu 0.796 0.672 0.406
Eu 0.355 0.856 0.292
Eu 0.027 0.408 0.953
Eu 0.316 0.511 0.368
Eu 0.548 0.582 0.915
Eu 0.430 0.209 0.142
Eu 0.202 0.473 0.593
Eu 0.891 0.696 0.217
Eu 0.719 0.644 0.556
Eu 0.277 0.500 0.444
Eu 0.737 0.987 0.519
Eu 0.410 0.869 0.179
Eu 0.185 0.130 0.630
Eu 0.448 0.880 0.104
Eu 0.816 0.013 0.368
Eu 0.048 0.082 0.915
Eu 0.256 0.160 0.481
Eu 0.567 0.925 0.877
Eu 0.873 0.030 0.254
Eu 0.777 0.000 0.443
Eu 0.335 0.185 0.329
Eu 0.007 0.737 0.990
Eu 0.910 0.369 0.180
Eu 0.948 0.382 0.104
Eu 0.988 0.393 0.027
Eu 0.168 0.462 0.667
Eu 0.835 0.683 0.330
Eu 0.968 0.722 0.065
Yb has 12 neighbours at 3.73–3.93 Å; Sm has 12 neighbours at 3.60–3.86 Å; Eu has 12 neighbours at 3.76–3.96 Å.
Volume 40.27 Å³/atom. Energy +0.6 meV/atom.

S68, with 54 atoms in the cell that was calculated:
P1; a 3.853, b 6.665, c 84.716, α 89.2, β 88.7, γ 90.0
Yb 0.416 0.404 0.160
Yb 0.335 0.707 0.332
Yb 0.758 0.181 0.482
Yb 0.087 0.633 0.822
Yb 0.318 0.032 0.369
Yb 0.018 0.600 0.972
Yb 0.238 0.011 0.519
Yb 0.936 0.574 0.123
Yb 0.622 0.478 0.746
Yb 0.162 0.987 0.670
Yb 0.036 0.276 0.935
Yb 0.916 0.901 0.160
Yb 0.702 0.499 0.595
Yb 0.476 0.084 0.048
Yb 0.070 0.293 0.859
Yb 0.777 0.520 0.444
Sm 0.868 0.220 0.263
Sm 0.900 0.231 0.195
Sm 0.384 0.059 0.229
Sm 0.351 0.046 0.296
Sm 0.368 0.719 0.263
Sm 0.400 0.730 0.195
Sm 0.884 0.558 0.229
Sm 0.851 0.548 0.296
Eu 0.536 0.775 0.935
Eu 0.202 0.000 0.595
Eu 0.642 0.149 0.708
Eu 0.976 0.584 0.048
Eu 0.682 0.158 0.633
Eu 0.455 0.412 0.086
Eu 0.570 0.791 0.859
Eu 0.798 0.192 0.406
Eu 0.104 0.308 0.783
Eu 0.277 0.022 0.445
Eu 0.720 0.171 0.556
Eu 0.498 0.758 0.010
Eu 0.259 0.681 0.481
Eu 0.142 0.649 0.708
Eu 0.587 0.135 0.822
Eu 0.819 0.535 0.369
Eu 0.554 0.120 0.897
Eu 0.182 0.658 0.632
Eu 0.518 0.102 0.972
Eu 0.955 0.912 0.085
Eu 0.738 0.510 0.519
Eu 0.436 0.073 0.123
Eu 0.298 0.692 0.407
Eu 0.122 0.977 0.746
Eu 0.604 0.805 0.784
Eu 0.220 0.671 0.557
Eu 0.662 0.488 0.670
Eu 0.998 0.258 0.010
Eu 0.054 0.618 0.897
Eu 0.835 0.205 0.332
Yb has 12 neighbours at 3.72–3.93 Å; Sm has 12 neighbours at 3.60–3.86 Å; Eu has 12 neighbours at 3.76–3.93 Å.
Volume 40.27 Å³/atom. Energy +0.6 meV/atom.

S69, with 54 atoms in the cell that was calculated:
P1; a 3.852, b 6.669, c 84.696, α 90.8, β 91.3, γ 90.0
Yb 0.583 0.596 0.160
Yb 0.316 0.509 0.633
Yb 0.854 0.355 0.708
Yb 0.663 0.959 0.331
Yb 0.238 0.486 0.482
Yb 0.913 0.373 0.822
Yb 0.681 0.634 0.369
Yb 0.991 0.399 0.972
Yb 0.065 0.424 0.124
Yb 0.834 0.681 0.670
Yb 0.972 0.723 0.935
Yb 0.083 0.098 0.160
Yb 0.296 0.171 0.596
Yb 0.529 0.912 0.048
Yb 0.932 0.710 0.859
Yb 0.219 0.148 0.444
Sm 0.131 0.447 0.262
Sm 0.100 0.436 0.195
Sm 0.616 0.608 0.229
Sm 0.647 0.621 0.296
Sm 0.631 0.948 0.262
Sm 0.600 0.936 0.195
Sm 0.116 0.108 0.229
Sm 0.147 0.119 0.296
Eu 0.472 0.225 0.935
Eu 0.796 0.669 0.596
Eu 0.354 0.853 0.707
Eu 0.029 0.412 0.048
Eu 0.548 0.585 0.086
Eu 0.432 0.212 0.859
Eu 0.199 0.474 0.406
Eu 0.895 0.699 0.784
Eu 0.719 0.646 0.444
Eu 0.276 0.497 0.558
Eu 0.509 0.238 0.010
Eu 0.737 0.988 0.481
Eu 0.413 0.871 0.822
Eu 0.181 0.132 0.369
Eu 0.452 0.882 0.897
Eu 0.815 0.010 0.633
Eu 0.491 0.896 0.972
Eu 0.048 0.085 0.086
Eu 0.257 0.159 0.519
Eu 0.565 0.925 0.124
Eu 0.699 0.975 0.407
Eu 0.875 0.028 0.745
Eu 0.395 0.201 0.784
Eu 0.776 0.998 0.558
Eu 0.335 0.184 0.670
Eu 0.009 0.739 0.010
Eu 0.953 0.384 0.897
Eu 0.757 0.658 0.519
Eu 0.163 0.461 0.332
Eu 0.375 0.527 0.745
Yb has 12 neighbours at 3.70–3.92 Å; Sm has 12 neighbours at 3.60–3.86 Å; Eu has 12 neighbours at 3.76–3.97 Å.
Volume 40.28 Å³/atom. Energy +0.6 meV/atom.

S70, with 54 atoms in the cell that was calculated:
P1; a 3.851, b 6.668, c 84.691, α 90.8, β 91.3, γ 90.0
Yb 0.583 0.599 0.160
Yb 0.439 0.213 0.859
Yb 0.047 0.086 0.085
Yb 0.012 0.739 0.010
Yb 0.244 0.483 0.483
Yb 0.922 0.372 0.822
Yb 0.685 0.630 0.369
Yb 0.995 0.400 0.972
Yb 0.764 0.655 0.519
Yb 0.167 0.460 0.332
Yb 0.384 0.526 0.746
Yb 0.844 0.680 0.671
Yb 0.084 0.098 0.160
Yb 0.303 0.168 0.595
Yb 0.940 0.711 0.859
Yb 0.224 0.144 0.445
Sm 0.133 0.449 0.263
Sm 0.100 0.437 0.195
Sm 0.617 0.610 0.229
Sm 0.650 0.619 0.296
Sm 0.633 0.948 0.263
Sm 0.600 0.938 0.195
Sm 0.116 0.110 0.229
Sm 0.149 0.122 0.296
Eu 0.477 0.226 0.935
Eu 0.803 0.668 0.595
Eu 0.364 0.852 0.708
Eu 0.030 0.413 0.047
Eu 0.323 0.508 0.633
Eu 0.547 0.586 0.085
Eu 0.205 0.471 0.407
Eu 0.903 0.698 0.784
Eu 0.724 0.641 0.445
Eu 0.283 0.496 0.557
Eu 0.513 0.241 0.009
Eu 0.744 0.983 0.482
Eu 0.864 0.355 0.709
Eu 0.422 0.872 0.822
Eu 0.185 0.131 0.369
Eu 0.458 0.886 0.896
Eu 0.823 0.008 0.633
Eu 0.495 0.898 0.972
Eu 0.264 0.155 0.520
Eu 0.565 0.926 0.123
Eu 0.705 0.970 0.407
Eu 0.666 0.959 0.332
Eu 0.884 0.027 0.746
Eu 0.403 0.201 0.785
Eu 0.783 0.995 0.558
Eu 0.344 0.181 0.671
Eu 0.958 0.385 0.896
Eu 0.065 0.425 0.123
Eu 0.977 0.725 0.934
Eu 0.530 0.913 0.047
Yb has 12 neighbours at 3.71–3.94 Å; Sm has 12 neighbours at 3.60–3.87 Å; Eu has 12 neighbours at 3.74–3.96 Å.
Volume 40.26 Å³/atom. Energy +0.6 meV/atom.

S71, with 54 atoms in the cell that was calculated:
P1; a 3.853, b 6.667, c 84.682, α 90.8, β 91.3, γ 90.0
Yb 0.335 0.043 0.668
Yb 0.762 0.518 0.518
Yb 0.086 0.632 0.178
Yb 0.318 0.370 0.631
Yb 0.050 0.618 0.103
Yb 0.012 0.604 0.029
Yb 0.244 0.347 0.481
Yb 0.936 0.576 0.878
Yb 0.834 0.541 0.668
Yb 0.626 0.477 0.254
Yb 0.168 0.320 0.330
Yb 0.031 0.280 0.066
Yb 0.705 0.832 0.405
Yb 0.474 0.090 0.953
Yb 0.069 0.294 0.140
Yb 0.781 0.856 0.556
Sm 0.867 0.553 0.736
Sm 0.901 0.563 0.803
Sm 0.384 0.392 0.770
Sm 0.351 0.381 0.703
Sm 0.367 0.053 0.736
Sm 0.401 0.064 0.803
Sm 0.884 0.892 0.770
Sm 0.851 0.880 0.703
Eu 0.531 0.776 0.066
Eu 0.419 0.404 0.840
Eu 0.205 0.333 0.405
Eu 0.647 0.149 0.292
Eu 0.974 0.590 0.953
Eu 0.686 0.492 0.367
Eu 0.454 0.417 0.915
Eu 0.568 0.791 0.141
Eu 0.800 0.529 0.594
Eu 0.106 0.306 0.216
Eu 0.281 0.359 0.555
Eu 0.725 0.505 0.443
Eu 0.493 0.764 0.991
Eu 0.262 0.018 0.519
Eu 0.147 0.646 0.291
Eu 0.587 0.134 0.178
Eu 0.818 0.870 0.631
Eu 0.550 0.121 0.103
Eu 0.187 0.992 0.368
Eu 0.511 0.106 0.029
Eu 0.954 0.917 0.916
Eu 0.744 0.846 0.481
Eu 0.436 0.076 0.878
Eu 0.300 0.030 0.593
Eu 0.126 0.977 0.254
Eu 0.605 0.804 0.215
Eu 0.224 0.005 0.443
Eu 0.668 0.820 0.329
Eu 0.992 0.264 0.991
Eu 0.919 0.902 0.840
Yb has 12 neighbours at 3.69–3.93 Å; Sm has 12 neighbours at 3.60–3.85 Å; Eu has 12 neighbours at 3.78–3.93 Å.
Volume 40.26 Å³/atom. Energy +0.6 meV/atom.

S72, with 54 atoms in the cell that was calculated:
P1; a 3.852, b 6.667, c 84.682, α 90.8, β 91.3, γ 90.0
Yb 0.899 0.298 0.801
Yb 0.532 0.847 0.065
Yb 0.550 0.520 0.101
Yb 0.105 0.370 0.215
Yb 0.846 0.611 0.688
Yb 0.808 0.600 0.614
Yb 0.032 0.349 0.065
Yb 0.623 0.540 0.252
Yb 0.417 0.471 0.838
Yb 0.956 0.319 0.914
Yb 0.827 0.275 0.651
Yb 0.706 0.903 0.424
Yb 0.493 0.834 0.990
Yb 0.268 0.089 0.538
Yb 0.864 0.285 0.725
Yb 0.087 0.031 0.177
Sm 0.655 0.551 0.321
Sm 0.688 0.564 0.388
Sm 0.171 0.390 0.355
Sm 0.139 0.381 0.287
Sm 0.155 0.051 0.321
Sm 0.188 0.062 0.388
Sm 0.671 0.891 0.355
Sm 0.639 0.878 0.287
Eu 0.327 0.772 0.651
Eu 0.206 0.404 0.424
Eu 0.994 0.335 0.990
Eu 0.437 0.147 0.876
Eu 0.768 0.590 0.538
Eu 0.474 0.492 0.952
Eu 0.247 0.416 0.500
Eu 0.364 0.784 0.725
Eu 0.726 0.578 0.462
Eu 0.587 0.528 0.177
Eu 0.068 0.359 0.139
Eu 0.514 0.508 0.028
Eu 0.289 0.762 0.576
Eu 0.050 0.019 0.102
Eu 0.937 0.643 0.876
Eu 0.380 0.126 0.763
Eu 0.605 0.870 0.214
Eu 0.346 0.115 0.688
Eu 0.974 0.992 0.952
Eu 0.308 0.102 0.614
Eu 0.747 0.918 0.500
Eu 0.123 0.040 0.252
Eu 0.917 0.974 0.838
Eu 0.399 0.797 0.801
Eu 0.569 0.858 0.140
Eu 0.013 0.007 0.027
Eu 0.456 0.819 0.914
Eu 0.789 0.261 0.576
Eu 0.880 0.624 0.763
Eu 0.226 0.076 0.462
Yb has 12 neighbours at 3.73–3.93 Å; Sm has 12 neighbours at 3.60–3.87 Å; Eu has 12 neighbours at 3.74–3.96 Å.
Volume 40.26 Å³/atom. Energy +0.6 meV/atom.

S73, with 54 atoms in the cell that was calculated:
P1; a 3.851, b 6.667, c 84.684, α 90.8, β 91.3, γ 90.0
Yb 0.483 0.903 0.972
Yb 0.775 0.995 0.557
Yb 0.238 0.482 0.483
Yb 0.903 0.378 0.821
Yb 0.687 0.629 0.369
Yb 0.983 0.404 0.972
Yb 0.756 0.654 0.519
Yb 0.062 0.425 0.123
Yb 0.168 0.459 0.332
Yb 0.364 0.531 0.745
Yb 0.828 0.683 0.670
Yb 0.082 0.098 0.160
Yb 0.292 0.168 0.594
Yb 0.521 0.915 0.047
Yb 0.922 0.716 0.859
Yb 0.222 0.143 0.445
Sm 0.133 0.447 0.263
Sm 0.100 0.435 0.196
Sm 0.616 0.608 0.229
Sm 0.650 0.617 0.297
Sm 0.633 0.947 0.263
Sm 0.599 0.937 0.196
Sm 0.116 0.108 0.229
Sm 0.150 0.120 0.297
Eu 0.463 0.230 0.935
Eu 0.582 0.596 0.160
Eu 0.792 0.669 0.594
Eu 0.346 0.855 0.707
Eu 0.021 0.415 0.047
Eu 0.310 0.509 0.632
Eu 0.542 0.587 0.085
Eu 0.422 0.218 0.858
Eu 0.204 0.470 0.407
Eu 0.883 0.703 0.783
Eu 0.722 0.640 0.445
Eu 0.275 0.496 0.557
Eu 0.502 0.243 0.009
Eu 0.738 0.982 0.482
Eu 0.846 0.358 0.708
Eu 0.403 0.876 0.821
Eu 0.187 0.130 0.370
Eu 0.442 0.889 0.896
Eu 0.810 0.009 0.632
Eu 0.042 0.086 0.085
Eu 0.256 0.153 0.520
Eu 0.562 0.927 0.123
Eu 0.704 0.969 0.408
Eu 0.668 0.958 0.332
Eu 0.865 0.031 0.745
Eu 0.384 0.205 0.784
Eu 0.329 0.183 0.670
Eu 0.002 0.744 0.010
Eu 0.942 0.390 0.897
Eu 0.963 0.731 0.935
Yb has 12 neighbours at 3.73–3.93 Å; Sm has 12 neighbours at 3.60–3.87 Å; Eu has 12 neighbours at 3.74–3.96 Å.
Volume 40.26 Å³/atom. Energy +0.6 meV/atom.

S74, with 54 atoms in the cell that was calculated:
P1; a 3.854, b 6.667, c 84.692, α 90.8, β 91.3, γ 90.0
Yb 0.443 0.882 0.897
Yb 0.702 0.975 0.407
Yb 0.664 0.960 0.332
Yb 0.770 0.999 0.556
Yb 0.236 0.486 0.481
Yb 0.682 0.636 0.369
Yb 0.943 0.386 0.897
Yb 0.982 0.396 0.971
Yb 0.061 0.421 0.122
Yb 0.368 0.529 0.747
Yb 0.827 0.686 0.671
Yb 0.962 0.723 0.934
Yb 0.080 0.095 0.160
Yb 0.522 0.908 0.047
Yb 0.924 0.711 0.861
Yb 0.220 0.147 0.443
Sm 0.130 0.447 0.263
Sm 0.098 0.434 0.196
Sm 0.614 0.607 0.229
Sm 0.647 0.620 0.296
Sm 0.630 0.947 0.263
Sm 0.597 0.936 0.195
Sm 0.114 0.107 0.229
Sm 0.147 0.119 0.296
Eu 0.462 0.224 0.934
Eu 0.580 0.593 0.160
Eu 0.789 0.674 0.594
Eu 0.348 0.856 0.708
Eu 0.022 0.408 0.047
Eu 0.308 0.514 0.633
Eu 0.542 0.581 0.085
Eu 0.424 0.211 0.861
Eu 0.201 0.475 0.406
Eu 0.886 0.700 0.784
Eu 0.720 0.646 0.444
Eu 0.270 0.500 0.556
Eu 0.501 0.235 0.009
Eu 0.736 0.989 0.481
Eu 0.848 0.359 0.709
Eu 0.405 0.871 0.823
Eu 0.182 0.131 0.369
Eu 0.808 0.013 0.633
Eu 0.482 0.894 0.971
Eu 0.042 0.080 0.084
Eu 0.254 0.159 0.519
Eu 0.561 0.923 0.123
Eu 0.868 0.029 0.746
Eu 0.387 0.201 0.785
Eu 0.327 0.187 0.671
Eu 0.002 0.736 0.009
Eu 0.905 0.373 0.823
Eu 0.753 0.659 0.518
Eu 0.163 0.461 0.332
Eu 0.289 0.172 0.594
Yb has 12 neighbours at 3.72–3.93 Å; Sm has 12 neighbours at 3.60–3.86 Å; Eu has 12 neighbours at 3.76–3.97 Å.
Volume 40.28 Å³/atom. Energy +0.6 meV/atom.

S75, with 54 atoms in the cell that was calculated:
P1; a 3.852, b 6.666, c 84.695, α 90.8, β 91.3, γ 90.0
Yb 0.421 0.404 0.840
Yb 0.201 0.331 0.406
Yb 0.338 0.041 0.668
Yb 0.758 0.517 0.518
Yb 0.318 0.366 0.631
Yb 0.012 0.602 0.027
Yb 0.240 0.345 0.481
Yb 0.939 0.576 0.876
Yb 0.622 0.475 0.255
Yb 0.162 0.320 0.330
Yb 0.029 0.276 0.065
Yb 0.922 0.902 0.840
Yb 0.701 0.830 0.406
Yb 0.476 0.088 0.952
Yb 0.065 0.288 0.140
Yb 0.778 0.855 0.555
Sm 0.872 0.552 0.737
Sm 0.904 0.563 0.805
Sm 0.388 0.391 0.771
Sm 0.355 0.379 0.704
Sm 0.372 0.052 0.737
Sm 0.404 0.064 0.805
Sm 0.888 0.892 0.771
Sm 0.855 0.881 0.704
Eu 0.529 0.774 0.065
Eu 0.642 0.149 0.293
Eu 0.976 0.588 0.952
Eu 0.682 0.491 0.368
Eu 0.458 0.415 0.914
Eu 0.565 0.788 0.140
Eu 0.798 0.528 0.593
Eu 0.104 0.303 0.217
Eu 0.278 0.358 0.555
Eu 0.720 0.503 0.443
Eu 0.494 0.761 0.990
Eu 0.259 0.017 0.518
Eu 0.142 0.646 0.292
Eu 0.585 0.129 0.178
Eu 0.819 0.869 0.631
Eu 0.547 0.116 0.102
Eu 0.182 0.992 0.368
Eu 0.512 0.104 0.028
Eu 0.958 0.915 0.914
Eu 0.740 0.844 0.481
Eu 0.440 0.075 0.876
Eu 0.298 0.027 0.593
Eu 0.122 0.976 0.255
Eu 0.604 0.802 0.217
Eu 0.220 0.004 0.443
Eu 0.662 0.819 0.330
Eu 0.994 0.261 0.989
Eu 0.085 0.628 0.178
Eu 0.047 0.613 0.102
Eu 0.837 0.539 0.668
Yb has 12 neighbours at 3.70–3.93 Å; Sm has 12 neighbours at 3.60–3.86 Å; Eu has 12 neighbours at 3.76–3.96 Å.
Volume 40.26 Å³/atom. Energy +0.6 meV/atom.

S76, with 54 atoms in the cell that was calculated:
P1; a 3.853, b 6.667, c 84.680, α 90.8, β 91.3, γ 90.0
Yb 0.843 0.355 0.708
Yb 0.556 0.924 0.123
Yb 0.662 0.957 0.332
Yb 0.236 0.484 0.482
Yb 0.900 0.372 0.821
Yb 0.680 0.631 0.369
Yb 0.977 0.397 0.972
Yb 0.753 0.655 0.519
Yb 0.056 0.421 0.123
Yb 0.361 0.525 0.745
Yb 0.825 0.681 0.670
Yb 0.076 0.095 0.160
Yb 0.289 0.168 0.595
Yb 0.517 0.910 0.048
Yb 0.919 0.710 0.858
Yb 0.217 0.144 0.445
Sm 0.127 0.445 0.263
Sm 0.094 0.433 0.196
Sm 0.611 0.607 0.229
Sm 0.644 0.619 0.296
Sm 0.627 0.946 0.263
Sm 0.594 0.936 0.195
Sm 0.111 0.106 0.229
Sm 0.144 0.117 0.296
Eu 0.457 0.224 0.935
Eu 0.576 0.594 0.160
Eu 0.789 0.667 0.595
Eu 0.343 0.851 0.708
Eu 0.017 0.410 0.048
Eu 0.307 0.508 0.633
Eu 0.537 0.583 0.086
Eu 0.419 0.212 0.858
Eu 0.198 0.470 0.407
Eu 0.880 0.696 0.783
Eu 0.718 0.641 0.445
Eu 0.271 0.496 0.557
Eu 0.497 0.237 0.010
Eu 0.735 0.984 0.482
Eu 0.400 0.869 0.821
Eu 0.179 0.129 0.369
Eu 0.439 0.883 0.896
Eu 0.806 0.008 0.633
Eu 0.477 0.896 0.972
Eu 0.037 0.082 0.086
Eu 0.253 0.156 0.519
Eu 0.698 0.971 0.407
Eu 0.862 0.026 0.745
Eu 0.381 0.199 0.783
Eu 0.771 0.996 0.557
Eu 0.325 0.183 0.671
Eu 0.997 0.737 0.011
Eu 0.938 0.383 0.896
Eu 0.162 0.459 0.332
Eu 0.957 0.723 0.934
Yb has 12 neighbours at 3.73–3.93 Å; Sm has 12 neighbours at 3.60–3.87 Å; Eu has 12 neighbours at 3.74–3.97 Å.
Volume 40.27 Å³/atom. Energy +0.6 meV/atom.

S77, with 54 atoms in the cell that was calculated:
P1; a 3.853, b 6.668, c 84.690, α 89.2, β 88.7, γ 90.0
Yb 0.582 0.596 0.840
Yb 0.700 0.973 0.594
Yb 0.664 0.960 0.668
Yb 0.338 0.184 0.329
Yb 0.913 0.374 0.178
Yb 0.681 0.635 0.631
Yb 0.987 0.398 0.028
Yb 0.759 0.657 0.481
Yb 0.063 0.424 0.876
Yb 0.376 0.529 0.254
Yb 0.838 0.683 0.329
Yb 0.968 0.724 0.065
Yb 0.082 0.099 0.840
Yb 0.525 0.911 0.952
Yb 0.931 0.712 0.141
Yb 0.219 0.144 0.557
Sm 0.130 0.448 0.737
Sm 0.099 0.437 0.805
Sm 0.615 0.609 0.771
Sm 0.646 0.622 0.704
Sm 0.631 0.949 0.737
Sm 0.599 0.937 0.805
Sm 0.115 0.109 0.771
Sm 0.147 0.120 0.704
Eu 0.468 0.226 0.065
Eu 0.800 0.670 0.405
Eu 0.357 0.856 0.292
Eu 0.025 0.411 0.952
Eu 0.320 0.510 0.366
Eu 0.545 0.583 0.914
Eu 0.431 0.213 0.141
Eu 0.200 0.473 0.594
Eu 0.894 0.700 0.216
Eu 0.720 0.645 0.557
Eu 0.280 0.497 0.443
Eu 0.506 0.238 0.990
Eu 0.739 0.985 0.519
Eu 0.857 0.358 0.292
Eu 0.413 0.872 0.178
Eu 0.181 0.131 0.631
Eu 0.449 0.884 0.103
Eu 0.820 0.010 0.366
Eu 0.486 0.896 0.028
Eu 0.045 0.083 0.914
Eu 0.259 0.156 0.481
Eu 0.563 0.925 0.876
Eu 0.876 0.030 0.254
Eu 0.394 0.203 0.216
Eu 0.780 0.996 0.443
Eu 0.006 0.738 0.990
Eu 0.239 0.485 0.519
Eu 0.949 0.386 0.103
Eu 0.164 0.462 0.668
Eu 0.300 0.170 0.405
Yb has 12 neighbours at 3.70–3.93 Å; Sm has 12 neighbours at 3.60–3.86 Å; Eu has 12 neighbours at 3.76–3.96 Å.
Volume 40.28 Å³/atom. Energy +0.6 meV/atom.

S78, with 54 atoms in the cell that was calculated:
P1; a 3.853, b 6.667, c 84.694, α 90.8, β 91.3, γ 90.0
Yb 0.421 0.406 0.839
Yb 0.336 0.040 0.668
Yb 0.222 0.002 0.443
Yb 0.760 0.515 0.517
Yb 0.084 0.629 0.179
Yb 0.316 0.366 0.630
Yb 0.009 0.602 0.028
Yb 0.241 0.343 0.481
Yb 0.937 0.577 0.876
Yb 0.622 0.474 0.254
Yb 0.162 0.317 0.330
Yb 0.028 0.277 0.066
Yb 0.921 0.903 0.839
Yb 0.701 0.830 0.406
Yb 0.065 0.290 0.141
Yb 0.778 0.855 0.555
Sm 0.871 0.552 0.737
Sm 0.904 0.564 0.804
Sm 0.387 0.391 0.770
Sm 0.354 0.378 0.703
Sm 0.371 0.051 0.737
Sm 0.404 0.065 0.804
Sm 0.887 0.892 0.771
Sm 0.854 0.880 0.703
Eu 0.528 0.776 0.066
Eu 0.201 0.329 0.406
Eu 0.641 0.147 0.293
Eu 0.972 0.590 0.952
Eu 0.682 0.490 0.368
Eu 0.455 0.418 0.913
Eu 0.565 0.789 0.142
Eu 0.797 0.527 0.593
Eu 0.102 0.304 0.217
Eu 0.278 0.357 0.555
Eu 0.722 0.501 0.443
Eu 0.490 0.762 0.991
Eu 0.260 0.014 0.518
Eu 0.141 0.644 0.292
Eu 0.583 0.132 0.179
Eu 0.816 0.868 0.631
Eu 0.546 0.118 0.104
Eu 0.182 0.989 0.368
Eu 0.509 0.104 0.029
Eu 0.955 0.917 0.914
Eu 0.741 0.844 0.480
Eu 0.438 0.077 0.876
Eu 0.297 0.027 0.592
Eu 0.122 0.974 0.254
Eu 0.602 0.801 0.216
Eu 0.662 0.817 0.330
Eu 0.990 0.263 0.991
Eu 0.046 0.616 0.104
Eu 0.836 0.538 0.667
Eu 0.471 0.090 0.952
Yb has 12 neighbours at 3.70–3.93 Å; Sm has 12 neighbours at 3.60–3.86 Å; Eu has 12 neighbours at 3.76–3.96 Å.
Volume 40.27 Å³/atom. Energy +0.6 meV/atom.

S79, with 54 atoms in the cell that was calculated:
P1; a 3.853, b 6.667, c 84.684, α 89.2, β 88.7, γ 90.0
Yb 0.671 0.961 0.668
Yb 0.867 0.033 0.253
Yb 0.242 0.485 0.518
Yb 0.906 0.378 0.178
Yb 0.689 0.635 0.631
Yb 0.944 0.388 0.103
Yb 0.986 0.398 0.029
Yb 0.759 0.655 0.481
Yb 0.067 0.425 0.878
Yb 0.367 0.532 0.253
Yb 0.965 0.724 0.066
Yb 0.087 0.100 0.840
Yb 0.296 0.171 0.405
Yb 0.528 0.911 0.953
Yb 0.925 0.715 0.140
Yb 0.224 0.146 0.555
Sm 0.138 0.450 0.737
Sm 0.105 0.438 0.804
Sm 0.621 0.611 0.771
Sm 0.654 0.623 0.704
Sm 0.638 0.951 0.737
Sm 0.605 0.940 0.805
Sm 0.122 0.111 0.771
Sm 0.155 0.122 0.704
Eu 0.465 0.227 0.066
Eu 0.587 0.597 0.840
Eu 0.796 0.670 0.405
Eu 0.349 0.860 0.290
Eu 0.028 0.411 0.953
Eu 0.313 0.512 0.367
Eu 0.548 0.585 0.915
Eu 0.425 0.218 0.140
Eu 0.206 0.474 0.593
Eu 0.886 0.704 0.216
Eu 0.724 0.643 0.555
Eu 0.278 0.496 0.443
Eu 0.507 0.238 0.991
Eu 0.741 0.985 0.518
Eu 0.849 0.360 0.290
Eu 0.406 0.876 0.178
Eu 0.189 0.133 0.631
Eu 0.444 0.885 0.103
Eu 0.813 0.013 0.367
Eu 0.486 0.896 0.029
Eu 0.048 0.084 0.915
Eu 0.259 0.156 0.481
Eu 0.568 0.927 0.877
Eu 0.706 0.974 0.593
Eu 0.385 0.205 0.215
Eu 0.778 0.996 0.443
Eu 0.330 0.186 0.329
Eu 0.007 0.739 0.991
Eu 0.171 0.464 0.668
Eu 0.830 0.686 0.328
Yb has 12 neighbours at 3.72–3.93 Å; Sm has 12 neighbours at 3.60–3.86 Å; Eu has 12 neighbours at 3.76–3.96 Å.
Volume 40.27 Å³/atom. Energy +0.6 meV/atom.

S80, with 54 atoms in the cell that was calculated:
P1; a 3.852, b 6.666, c 84.674, α 89.2, β 88.7, γ 90.0
Yb 0.801 0.526 0.407
Yb 0.761 0.515 0.482
Yb 0.094 0.624 0.822
Yb 0.321 0.367 0.371
Yb 0.059 0.613 0.897
Yb 0.021 0.601 0.971
Yb 0.242 0.344 0.519
Yb 0.942 0.576 0.122
Yb 0.627 0.468 0.746
Yb 0.162 0.315 0.671
Yb 0.040 0.276 0.934
Yb 0.924 0.902 0.160
Yb 0.700 0.830 0.595
Yb 0.480 0.090 0.047
Yb 0.077 0.287 0.860
Yb 0.782 0.853 0.445
Sm 0.874 0.551 0.263
Sm 0.907 0.564 0.196
Sm 0.391 0.390 0.229
Sm 0.358 0.379 0.296
Sm 0.374 0.051 0.263
Sm 0.407 0.062 0.195
Sm 0.891 0.891 0.229
Sm 0.858 0.879 0.296
Eu 0.540 0.773 0.934
Eu 0.425 0.404 0.160
Eu 0.200 0.331 0.595
Eu 0.644 0.143 0.708
Eu 0.980 0.590 0.047
Eu 0.681 0.488 0.633
Eu 0.460 0.416 0.085
Eu 0.577 0.784 0.860
Eu 0.111 0.297 0.784
Eu 0.282 0.357 0.445
Eu 0.722 0.503 0.557
Eu 0.501 0.762 0.009
Eu 0.261 0.015 0.482
Eu 0.144 0.640 0.709
Eu 0.594 0.126 0.822
Eu 0.821 0.866 0.370
Eu 0.559 0.116 0.897
Eu 0.181 0.988 0.632
Eu 0.521 0.103 0.971
Eu 0.961 0.917 0.085
Eu 0.742 0.844 0.519
Eu 0.441 0.074 0.123
Eu 0.301 0.026 0.408
Eu 0.339 0.040 0.332
Eu 0.127 0.968 0.746
Eu 0.611 0.794 0.785
Eu 0.221 0.003 0.557
Eu 0.662 0.815 0.671
Eu 0.001 0.262 0.009
Eu 0.840 0.538 0.333
Yb has 12 neighbours at 3.72–3.93 Å; Sm has 12 neighbours at 3.60–3.86 Å; Eu has 12 neighbours at 3.76–3.93 Å.
Volume 40.26 Å³/atom. Energy +0.6 meV/atom.

S81, with 54 atoms in the cell that was calculated:
P1; a 3.852, b 6.666, c 84.678, α 90.8, β 91.3, γ 90.0
Yb 0.587 0.596 0.159
Yb 0.449 0.882 0.897
Yb 0.244 0.489 0.483
Yb 0.909 0.371 0.822
Yb 0.691 0.635 0.369
Yb 0.987 0.398 0.972
Yb 0.761 0.659 0.519
Yb 0.068 0.425 0.123
Yb 0.370 0.525 0.747
Yb 0.832 0.684 0.671
Yb 0.967 0.724 0.934
Yb 0.087 0.099 0.160
Yb 0.296 0.172 0.595
Yb 0.528 0.909 0.047
Yb 0.929 0.712 0.860
Yb 0.227 0.150 0.445
Sm 0.136 0.450 0.262
Sm 0.103 0.438 0.194
Sm 0.619 0.610 0.228
Sm 0.653 0.622 0.295
Sm 0.635 0.950 0.262
Sm 0.603 0.937 0.194
Sm 0.119 0.110 0.228
Sm 0.153 0.122 0.295
Eu 0.468 0.224 0.934
Eu 0.797 0.671 0.595
Eu 0.350 0.853 0.708
Eu 0.028 0.409 0.047
Eu 0.315 0.513 0.633
Eu 0.549 0.583 0.085
Eu 0.429 0.211 0.860
Eu 0.209 0.476 0.407
Eu 0.889 0.696 0.784
Eu 0.727 0.647 0.445
Eu 0.278 0.499 0.557
Eu 0.507 0.237 0.009
Eu 0.744 0.989 0.482
Eu 0.850 0.356 0.709
Eu 0.408 0.869 0.823
Eu 0.191 0.135 0.369
Eu 0.814 0.013 0.633
Eu 0.486 0.895 0.971
Eu 0.049 0.083 0.085
Eu 0.262 0.160 0.520
Eu 0.569 0.925 0.123
Eu 0.709 0.976 0.408
Eu 0.671 0.961 0.331
Eu 0.870 0.025 0.747
Eu 0.389 0.198 0.785
Eu 0.779 0.999 0.558
Eu 0.332 0.185 0.671
Eu 0.007 0.737 0.010
Eu 0.949 0.385 0.897
Eu 0.171 0.463 0.332
Yb has 12 neighbours at 3.70–3.93 Å; Sm has 12 neighbours at 3.60–3.85 Å; Eu has 12 neighbours at 3.78–3.93 Å.
Volume 40.26 Å³/atom. Energy +0.6 meV/atom.

S82, with 54 atoms in the cell that was calculated:
P1; a 3.852, b 6.668, c 84.693, α 90.8, β 91.3, γ 90.0
Yb 0.208 0.402 0.432
Yb 0.576 0.857 0.148
Yb 0.558 0.516 0.110
Yb 0.888 0.624 0.769
Yb 0.850 0.610 0.695
Yb 0.810 0.598 0.620
Yb 0.042 0.346 0.074
Yb 0.625 0.541 0.261
Yb 0.431 0.472 0.845
Yb 0.829 0.273 0.658
Yb 0.709 0.904 0.432
Yb 0.507 0.835 0.998
Yb 0.268 0.087 0.545
Yb 0.869 0.285 0.732
Yb 0.227 0.075 0.469
Yb 0.092 0.028 0.185
Sm 0.658 0.553 0.330
Sm 0.691 0.565 0.397
Sm 0.175 0.392 0.364
Sm 0.142 0.382 0.296
Sm 0.158 0.053 0.330
Sm 0.191 0.064 0.397
Sm 0.674 0.892 0.364
Sm 0.642 0.880 0.296
Eu 0.329 0.770 0.658
Eu 0.007 0.335 0.998
Eu 0.451 0.147 0.883
Eu 0.767 0.588 0.545
Eu 0.489 0.495 0.960
Eu 0.246 0.413 0.507
Eu 0.369 0.782 0.732
Eu 0.727 0.575 0.469
Eu 0.592 0.529 0.185
Eu 0.910 0.299 0.807
Eu 0.076 0.357 0.148
Eu 0.525 0.506 0.036
Eu 0.289 0.759 0.583
Eu 0.059 0.016 0.111
Eu 0.950 0.645 0.883
Eu 0.388 0.126 0.769
Eu 0.608 0.868 0.223
Eu 0.350 0.113 0.695
Eu 0.989 0.994 0.960
Eu 0.310 0.100 0.621
Eu 0.746 0.916 0.507
Eu 0.542 0.845 0.073
Eu 0.125 0.040 0.261
Eu 0.931 0.972 0.845
Eu 0.409 0.796 0.807
Eu 0.025 0.007 0.035
Eu 0.471 0.820 0.921
Eu 0.789 0.259 0.582
Eu 0.108 0.368 0.223
Eu 0.971 0.320 0.921
Yb has 12 neighbours at 3.70–3.93 Å; Sm has 12 neighbours at 3.60–3.87 Å; Eu has 12 neighbours at 3.76–3.97 Å.
Volume 40.27 Å³/atom. Energy +0.6 meV/atom.

S83, with 54 atoms in the cell that was calculated:
P1; a 3.853, b 6.666, c 84.683, α 90.8, β 91.3, γ 90.0
Yb 0.316 0.511 0.634
Yb 0.040 0.081 0.084
Yb 0.239 0.482 0.481
Yb 0.910 0.372 0.823
Yb 0.683 0.628 0.368
Yb 0.947 0.387 0.897
Yb 0.983 0.398 0.972
Yb 0.058 0.419 0.122
Yb 0.164 0.459 0.331
Yb 0.370 0.527 0.747
Yb 0.833 0.682 0.671
Yb 0.965 0.724 0.934
Yb 0.077 0.094 0.159
Yb 0.522 0.910 0.048
Yb 0.928 0.711 0.860
Yb 0.220 0.143 0.444
Sm 0.129 0.446 0.262
Sm 0.095 0.433 0.195
Sm 0.612 0.607 0.228
Sm 0.646 0.617 0.296
Sm 0.629 0.946 0.262
Sm 0.595 0.935 0.195
Sm 0.112 0.106 0.228
Sm 0.146 0.120 0.295
Eu 0.465 0.227 0.934
Eu 0.576 0.593 0.159
Eu 0.798 0.670 0.596
Eu 0.351 0.853 0.709
Eu 0.022 0.408 0.047
Eu 0.540 0.581 0.085
Eu 0.428 0.214 0.860
Eu 0.201 0.470 0.406
Eu 0.890 0.698 0.785
Eu 0.720 0.641 0.444
Eu 0.278 0.497 0.558
Eu 0.502 0.237 0.009
Eu 0.739 0.984 0.481
Eu 0.852 0.357 0.710
Eu 0.410 0.870 0.823
Eu 0.183 0.129 0.368
Eu 0.447 0.884 0.897
Eu 0.815 0.010 0.634
Eu 0.483 0.896 0.972
Eu 0.258 0.156 0.519
Eu 0.558 0.923 0.122
Eu 0.702 0.969 0.406
Eu 0.664 0.958 0.331
Eu 0.870 0.027 0.747
Eu 0.390 0.200 0.785
Eu 0.779 0.997 0.558
Eu 0.334 0.184 0.672
Eu 0.002 0.738 0.010
Eu 0.758 0.655 0.519
Eu 0.298 0.171 0.596
Yb has 12 neighbours at 3.72–3.94 Å; Sm has 12 neighbours at 3.60–3.87 Å; Eu has 12 neighbours at 3.74–3.96 Å.
Volume 40.27 Å³/atom. Energy +0.6 meV/atom.
